# Carrier masses: Be6Si2SeCl24, polymorph S10

The nominal charges in Be6Si2SeCl24 are Be +2, Si +4, Se +4 and Cl -1.

Band edges (VASP, r²SCAN without spin–orbit coupling; interpolated by BoltzTraP2)
| State | Share that it stands for at 300 K | k-points | Valence top (eV) | Conduction bottom (eV) | Gap (eV) | Fit's miss at held-out points (meV) |
| --- | --- | --- | --- | --- | --- | --- |
| S10 | 1.00 | 100 | 0.237 | 3.136 | 2.900 | 0.1 |

Effective masses at 300 K and a net doping of 10¹⁷ per cm³, in mₑ (BoltzTraP2; the conductivity mass is the harmonic mean of three perpendicular axes; k and [u v w], a lattice direction within 8°, refer to the cell that was run, which may be oblique and unlike the conventional one, and directions in round brackets are Cartesian in its frame; ± is the largest change with a tenth of the k-points left out)
| State | Carriers | Edge's character in the run that relaxed the cell | Edge at k | Valleys there, with spin | Band's width (eV) | Conductivity mass | Lightest | Heaviest | Density-of-states mass |
| --- | --- | --- | --- | --- | --- | --- | --- | --- | --- |
| S10 | holes | Cl p 86% | (0, 0.5, 0) | 2 | 0.11 | 21.3 ± 0.1 | 7.8 along [1 0 0] | over 30 along [0 −1 2] | 9.6 |
| S10 | electrons | Se p 50%, Cl p 38% | (0.5, 0, 0.5) | 2 | 0.05 | over 30 | over 30 along [1 0 0] | over 30 along [0 −1 2] | flat |

The undoped crystal, with the gap for atoms at rest widened by 2.54 eV, as the dielectric-dependent hybrid of r²SCAN widens it
| State | T (K) | Gap (eV) | N_c (per cm³) | N_v (per cm³) | Carriers of each kind (per cm³) |
| --- | --- | --- | --- | --- | --- |
| S10 | 300 | 5.44 | 1.0×10²¹ | 7.4×10²⁰ | 1.7×10⁻²⁵ |
| S10 | 600 | 5.44 | 1.6×10²¹ | 1.2×10²¹ | 0.019 |
| S10 | 900 | 5.44 | 1.8×10²¹ | 1.5×10²¹ | 9.5×10⁵ |

No mobility from the Boltzmann equation
For holes: The holes' conductivity mass is over 3 electron masses, so they would go only about an atomic spacing between collisions, and band transport doesn't describe them.
For electrons: The electrons' conductivity mass is over 3 electron masses, so they would go only about an atomic spacing between collisions, and band transport doesn't describe them.

Wall time and hardware
VASP, r²SCAN, the density and the bands at 100 k-points, with their fit; 33 atoms; 1241 s on 16 CPUs (Intel Xeon)
BoltzTraP2, four fits of the bands with their transport sums; 33 atoms; 16 s on 4 CPUs (AMD EPYC)
BoltzTraP2, one fit with the sums for the Hall factor; 33 atoms; 4 s on 16 CPUs (AMD EPYC)
